# Thermal expansion and heat capacity: Mg3Ga2B4O12, polymorph S17

The nominal charges in Mg3Ga2B4O12 are Mg +2, Ga +3, B +3 and O -2.

Thermal expansion and heat capacity of polymorph S17, from harmonic phonons in the learned potential
| At 300 K | Value | Error bar | The bar covers |
| --- | --- | --- | --- |
| Volume expansion, first order (10⁻⁶/K) | 34.8 | ±4.4 | supercell, mesh and strain; the two theories |
| Volume expansion, quasi-harmonic over volume (10⁻⁶/K) | 31.0 | ±3.9 | the two theories; the fit's range |
| Grüneisen parameter, αBV/Cv | 0.97 | ±0.13 | supercell, mesh and strain; the two theories |
| Cp (J/(K mol of atoms)) | 15.45 | ±0.04 | supercell, mesh and strain; the expansion's bar |
| Vibrational entropy (J/(K mol of atoms)) | 13.18 | ±0.01 | supercell, mesh and strain |
| Static bulk modulus (GPa) | 74.7 | ±0.3 | supercell, mesh and strain |
| Bulk modulus, quasi-harmonic over volume (GPa) | 74.6 | ±1.1 | the fit's range |
| Cp (J/(g K)) | 0.725 | ±0.002 | supercell, mesh and strain; the expansion's bar |
| Debye temperature of the hot limit, from the mean square frequency (K) | 1232 | not calculated | nothing |

Linear expansion of S17 at 300 K, to first order (10⁻⁶/K)
| Run | Along a | Along b | Along c | Least principal value | Middle | Greatest |
| --- | --- | --- | --- | --- | --- | --- |
| Main | 19.8 | 4.7 | 7.2 | −1.7 | 6.4 | 30.1 |
| Repeated with other settings | 18.6 | 4.5 | 7.1 | −0.1 | 6.3 | 26.3 |

Against temperature
| T (K) | Volume expansion, first order (10⁻⁶/K) | Volume expansion, quasi-harmonic over volume (10⁻⁶/K) | Cp, first order (J/(g K)) | Bulk modulus, quasi-harmonic over volume (GPa) |
| --- | --- | --- | --- | --- |
| 100 | 15.8 | 12.7 | 0.226 | 75.0 |
| 200 | 29.2 | 25.6 | 0.527 | 74.9 |
| 300 | 34.8 | 31.0 | 0.725 | 74.6 |
| 400 | 37.5 | 33.5 | 0.854 | 74.3 |
| 600 | 39.9 | 35.7 | 1.004 | 73.7 |
| 900 | 41.4 | 36.6 | 1.107 | 72.7 |

Sources of the error bar on the first-order volume expansion of S17, added in quadrature
| Source | Arithmetic | Change (10⁻⁶/K) |
| --- | --- | --- |
| supercell, mesh and strain | 32.54 − 34.77 | −2.23 |
| the two theories | 30.98 − 34.77 | −3.79 |

Limits and warnings
No bar covers anharmonicity beyond the quasi-harmonic level or the functional's error.
In S17 76% of the rms force at 600 K isn't harmonic, so its values at that temperature and above are rough.
No separate long-range electric term is added to the phonons, so the splitting of longitudinal from transverse optical modes is missing at Γ and rough near it.
Values above room temperature assume that the phase survives.

Wall time and hardware
The relaxation and the phonons at rest, under strain and at each volume, with their tests, in the learned potential, for S17 (63 atoms in the cell): 662 s on one H100 and 20 CPU cores, both shared with up to five other calculations.


The route over volume fits a parabola to the phonons' free energy and entropy. On the same volumes, other polynomials give:
| T (K) | Fit | Volume expansion (10⁻⁶/K) | Bulk modulus (GPa) |
| --- | --- | --- | --- |
| 900 | Parabola, as above | 36.6 | 72.7 |
| 900 | Cubic | 47.1 | 58.7 |
| 900 | Quartic | 72.7 | 38.4 |
So these quasi-harmonic values hang on the fit's order, which no bar covers. The higher orders also follow the noise more, so they
  don't replace the parabola's.